# Carrier masses: Al5Bi2Cl21, polymorph S458

The nominal charges in Al5Bi2Cl21 are Al +3, Bi +3 and Cl -1.

Band edges (VASP, r²SCAN without spin–orbit coupling; interpolated by BoltzTraP2)
| State | Share that it stands for at 300 K | k-points | Valence top (eV) | Conduction bottom (eV) | Gap (eV) | Fit's miss at held-out points (meV) |
| --- | --- | --- | --- | --- | --- | --- |
| S458 | 1.00 | 52 | 0.819 | 4.721 | 3.902 | 1.9 |

Effective masses at 300 K and a net doping of 10¹⁷ per cm³, in mₑ (BoltzTraP2; the conductivity mass is the harmonic mean of three perpendicular axes; k and [u v w], a lattice direction within 8°, refer to the cell that was run, which may be oblique and unlike the conventional one, and directions in round brackets are Cartesian in its frame; ± is the largest change with a tenth of the k-points left out)
| State | Carriers | Edge's character in the run that relaxed the cell | Edge at k | Valleys there, with spin | Band's width (eV) | Conductivity mass | Lightest | Heaviest | Density-of-states mass |
| --- | --- | --- | --- | --- | --- | --- | --- | --- | --- |
| S458 | holes | Cl p 73%, Bi s 26% | (0.5, 0.5, 0) | 2 | 0.12 | 12.1 ± 0.4 | 5.1 along [1 0 0] | over 30 along [1 1 2] | 7.2 |
| S458 | electrons | Bi p 70%, Cl p 21% | (0, 0, 0.5) | 2 | 0.18 | 4.31 ± 0.08 | 1.7 along [1 0 0] | over 30 along [−1 1 −2] | 4.3 |

The undoped crystal, with the gap for atoms at rest widened by 1.86 eV, as the dielectric-dependent hybrid of r²SCAN widens it
| State | T (K) | Gap (eV) | N_c (per cm³) | N_v (per cm³) | Carriers of each kind (per cm³) |
| --- | --- | --- | --- | --- | --- |
| S458 | 300 | 5.76 | 2.3×10²⁰ | 4.9×10²⁰ | 1.3×10⁻²⁸ |
| S458 | 600 | 5.76 | 4.6×10²⁰ | 1.1×10²¹ | 4.3×10⁻⁴ |
| S458 | 900 | 5.76 | 6.8×10²⁰ | 1.6×10²¹ | 76000 |

No mobility from the Boltzmann equation
For holes: The holes' conductivity mass is over 3 electron masses, so they would go only about an atomic spacing between collisions, and band transport doesn't describe them.
For electrons: The electrons' conductivity mass is over 3 electron masses, so they would go only about an atomic spacing between collisions, and band transport doesn't describe them.

Wall time and hardware
VASP, r²SCAN, the density and the bands at 52 k-points, with their fit; 56 atoms; 1884 s on 60 CPUs (Intel Xeon)
BoltzTraP2, four fits of the bands with their transport sums; 56 atoms; 17 s on 4 CPUs (Intel Xeon @ 2.80GHz)
BoltzTraP2, one fit with the sums for the Hall factor; 56 atoms; 8 s on 16 CPUs (Intel Xeon)
